# Excerpts of the DFT runs: Zr5Se4Xe12N24Cl12

Calculated with VASP (r²SCAN+rVV10).

The nominal charges in Zr5Se4Xe12N24Cl12 are Zr +4, Se +4, Xe +4, N -3 and Cl -1.

VASP, the last line of OSZICAR for every state that had DFT:
polymorph F1, state F1-1, 57 atoms: 1 F= -.78469874E+03 E0= -.78469874E+03  d E =-.125492E-12
    E0 / atoms = -784.69874 / 57 = -13.76664 eV
polymorph S5, state S5, 57 atoms: 1 F= -.78469201E+03 E0= -.78469201E+03  d E =-.842586E-47
    E0 / atoms = -784.69201 / 57 = -13.76653 eV
polymorph S6, state S6, 57 atoms: 1 F= -.78468744E+03 E0= -.78468744E+03  d E =-.137385E-11
    E0 / atoms = -784.68744 / 57 = -13.76645 eV
polymorph S4, state S4, 57 atoms: 1 F= -.78468007E+03 E0= -.78468007E+03  d E =-.758660E-44
    E0 / atoms = -784.68007 / 57 = -13.76632 eV
polymorph S3, state S3, 57 atoms: 1 F= -.78467278E+03 E0= -.78467278E+03  d E =-.772291E-38
    E0 / atoms = -784.67278 / 57 = -13.76619 eV
polymorph S2, state S2, 57 atoms: 1 F= -.78467168E+03 E0= -.78467168E+03  d E =-.100745E-13
    E0 / atoms = -784.67168 / 57 = -13.76617 eV
polymorph S8, state S8, 57 atoms: 1 F= -.78466606E+03 E0= -.78466606E+03  d E =-.342968E-36
    E0 / atoms = -784.66606 / 57 = -13.76607 eV
polymorph S7, state S7, 57 atoms: 1 F= -.78466594E+03 E0= -.78466594E+03  d E =-.221170E-11
    E0 / atoms = -784.66594 / 57 = -13.76607 eV
polymorph S11, state S11, 57 atoms: 1 F= -.78464908E+03 E0= -.78464908E+03  d E =-.271615E-12
    E0 / atoms = -784.64908 / 57 = -13.76577 eV
polymorph S17, state S17, 57 atoms: 1 F= -.78463352E+03 E0= -.78463352E+03  d E =-.158174E-32
    E0 / atoms = -784.63352 / 57 = -13.76550 eV
polymorph S37, state S37, 57 atoms: 1 F= -.78462116E+03 E0= -.78462116E+03  d E =-.536712E-11
    E0 / atoms = -784.62116 / 57 = -13.76528 eV
polymorph S41, state S41, 57 atoms: 1 F= -.78461512E+03 E0= -.78461512E+03  d E =-.949064E-12
    E0 / atoms = -784.61512 / 57 = -13.76518 eV
polymorph S45, state S45, 57 atoms: 1 F= -.78459431E+03 E0= -.78459431E+03  d E =-.159845E-13
    E0 / atoms = -784.59431 / 57 = -13.76481 eV
polymorph S190, state S190, 57 atoms: 1 F= -.78430300E+03 E0= -.78430300E+03  d E =-.157597E-26
    E0 / atoms = -784.30300 / 57 = -13.75970 eV
polymorph S680, state S680, 57 atoms: 1 F= -.78368643E+03 E0= -.78368643E+03  d E =-.280803E-40
    E0 / atoms = -783.68643 / 57 = -13.74888 eV
polymorph F1, state F1-SQS, 57 atoms: 1 F= -.77646056E+03 E0= -.77646056E+03  d E =-.491162E-16
    E0 / atoms = -776.46056 / 57 = -13.62212 eV

VASP's OSZICAR for state S41:
       N       E                     dE             d eps       ncg     rms          rms(c)
DAV:   1    -0.784941153364E+03   -0.78494E+03   -0.12273E+01  4576   0.123E+01    0.391E+00
DAV:   2    -0.784619537277E+03    0.32162E+00   -0.75456E-01  5240   0.284E+00    0.234E+00
DAV:   3    -0.784618661099E+03    0.87618E-03   -0.18312E-01  5848   0.109E+00    0.129E+00
DAV:   4    -0.784616448767E+03    0.22123E-02   -0.35104E-02  6160   0.513E-01    0.298E-01
DAV:   5    -0.784615952042E+03    0.49673E-03   -0.92228E-03  5552   0.217E-01    0.137E-01
DAV:   6    -0.784615637244E+03    0.31480E-03   -0.13582E-03  5432   0.971E-02    0.815E-02
DAV:   7    -0.784615233462E+03    0.40378E-03   -0.43015E-04  5176   0.762E-02    0.196E-02
DAV:   8    -0.784615178886E+03    0.54576E-04   -0.37266E-04  5144   0.384E-02    0.221E-02
DAV:   9    -0.784615151000E+03    0.27886E-04   -0.81237E-05  4536   0.264E-02    0.102E-02
DAV:  10    -0.784615118858E+03    0.32142E-04   -0.38799E-05  3800   0.296E-02    0.692E-03
DAV:  11    -0.784615122490E+03   -0.36318E-05   -0.70638E-05  3376   0.171E-02
   1 F= -.78461512E+03 E0= -.78461512E+03  d E =-.949064E-12

VASP's OUTCAR for state S41, positions and forces, with the atoms in the order N N N N N N N N N N N N N N N N N N N N N N N N Cl Cl Cl Cl Cl Cl Cl Cl Cl Cl Cl Cl Se Se Se Se Zr Zr Zr Zr Zr Xe Xe Xe Xe Xe Xe Xe Xe Xe Xe Xe Xe:
 POSITION                                       TOTAL-FORCE (eV/Angst)
 -----------------------------------------------------------------------------------
     12.55018      3.24512     11.43952         0.004842     -0.001766      0.002534
      5.02956      9.99974      4.43285         0.003712     -0.000279      0.004534
      3.35465      3.99723      8.49236        -0.002315     -0.005312      0.010963
     11.90236      7.06374      7.91688         0.014213     -0.004306      0.004979
      6.75055      5.69255      1.73290         0.004290     -0.001771      0.001627
     11.71407      3.87787      5.20036         0.012140     -0.007294      0.015490
      3.65326      6.46363     10.58138        -0.006140     -0.004766     -0.008572
      3.11965     10.87899      8.43761        -0.012421     -0.011938     -0.014128
      4.20431      6.66176      4.63312        -0.009958      0.009525      0.000911
      6.58874      1.19253      1.74478        -0.011355      0.003113      0.003472
      4.41195      1.30095      5.68104         0.007672     -0.013360      0.009247
      3.82222      7.80897      1.20540         0.000316     -0.004499     -0.000067
      3.49810      8.84018      1.39583        -0.003417      0.005260     -0.002422
      4.51601      5.60975      4.61817         0.009834     -0.008496     -0.004274
      7.04716      0.64621      0.91049         0.013425      0.003391     -0.003919
      4.09783      2.00048      4.89601        -0.007688      0.010801     -0.010713
      4.08771      6.92253     11.47850         0.006420      0.003400      0.017509
     11.60528      4.90620      4.83303        -0.005745      0.011313     -0.009378
      7.27338      4.78816      1.39634         0.007501     -0.000696      0.001522
     12.86145     10.23126      7.87946         0.003795      0.011402      0.015657
      4.60692     10.45478      5.33775        -0.005461      0.004810     -0.007194
      3.90132      4.41599      7.63813         0.003482      0.008701     -0.009706
     11.19144      6.22781      7.90547        -0.011899      0.005163     -0.007057
     11.86642      2.54468     10.94577        -0.005469     -0.004923     -0.007335
      6.55024      2.14333      8.38854         0.010455      0.000929      0.015001
      8.36771     11.18210     11.03269        -0.010949      0.001716     -0.012068
      6.07018      4.13779     11.29026         0.016481     -0.000286     -0.015950
      7.51096      5.43089      8.17988        -0.003618     -0.018143      0.011679
      7.39863      7.89638     11.13695        -0.000929      0.017891     -0.012702
      5.42923      8.39474      8.10986         0.017143      0.015242      0.015997
      9.54272      5.01992     11.16474        -0.017828     -0.010228     -0.014275
      4.94873     10.30142     11.03930         0.008186      0.009053     -0.013413
      3.40230     14.09945      8.36456        -0.007826     -0.007866      0.012407
      9.99202      3.01016      8.32019        -0.007743     -0.006143      0.014844
      8.91815      9.21506      8.08817        -0.014261      0.001990      0.015215
     12.74554     12.56146     11.09115         0.012094      0.008465     -0.013999
      5.98830     13.95078     11.26413         0.000211     -0.010512     -0.012478
      6.40565     11.92753      8.13257         0.014983     -0.000120      0.005868
     10.15219     12.66401      8.21572         0.002068      0.013774      0.011131
      9.73453     14.75023     11.30215        -0.007106     -0.000552     -0.015205
      7.92599      3.88103      9.88577         0.003822      0.011556      0.002942
     11.53583     14.19544      9.54655        -0.011293     -0.002932     -0.000822
      4.60210     12.45041      9.89889         0.017672      0.010738      0.001841
      7.03300      9.48017      9.45079        -0.005305     -0.012215     -0.002260
      8.06901     13.31947      9.73547        -0.006200     -0.002593      0.001280
      4.51400     12.71354      1.71404         0.006275     -0.002487      0.008251
      3.66895      3.74189      1.49325        -0.003034     -0.001840      0.002698
     10.34144      2.36255      1.48315        -0.016910      0.003372     -0.013390
     10.95902     11.41445      1.36603         0.001123     -0.004888      0.000764
      7.30605      9.43775      1.17207        -0.000640     -0.000821      0.002855
     11.63838      9.08308      4.71980        -0.001410     -0.003985      0.001499
      7.91008      7.40030      4.87104        -0.005789     -0.008586     -0.020299
     12.31252     13.33317      4.90273         0.006788     -0.010408      0.002397
     11.35753      8.86527     11.14812         0.003944     -0.001432     -0.002402
      7.89047      3.04706      4.85610        -0.003440      0.006953     -0.000805
      8.26716     11.94957      4.57850        -0.006083     -0.002232      0.018272
     10.66704      6.65637      1.46173        -0.000653     -0.000885      0.001443
 -----------------------------------------------------------------------------------
    total drift:                                0.005946      0.002971     -0.002381
